# Phonons of F1-1 in DFT: Mg3Ga2B4O12

Calculated with VASP (r²SCAN+rVV10) and phonopy.

## The displacements

| Run | Atom | Displacement (Å) | Energy above the undisplaced cell (meV) | Restoring force over displacement (eV/Å²) | Electronic steps |
| --- | --- | --- | --- | --- | --- |
| 1 | B 1 | 0.0047 −0.0127 −0.0147 | 8.08 | 40.950 | 38 |
| 2 | B 1 | −0.0047 −0.0127 0.0147 | 8.42 | 40.810 | 27 |
| 3 | B 1 | −0.0134 0.0032 −0.0146 | 9.41 | 47.923 | 28 |
| 4 | B 5 | 0.0047 −0.0127 −0.0147 | 7.66 | 39.421 | 27 |
| 5 | B 5 | −0.0047 −0.0127 0.0147 | 8.10 | 40.016 | 37 |
| 6 | B 5 | −0.0134 0.0032 −0.0146 | 8.62 | 44.881 | 33 |
| 7 | O 17 | 0.0047 −0.0127 −0.0147 | 2.81 | 13.312 | 6 |
| 8 | O 17 | −0.0047 −0.0127 0.0147 | 2.47 | 13.188 | 18 |
| 9 | O 17 | −0.0134 0.0032 −0.0146 | 5.82 | 32.913 | 42 |
| 10 | O 21 | 0.0047 −0.0127 −0.0147 | 3.56 | 17.310 | 24 |
| 11 | O 21 | −0.0047 −0.0127 0.0147 | 4.00 | 17.554 | 27 |
| 12 | O 21 | −0.0134 0.0032 −0.0146 | 1.70 | 13.176 | 27 |
| 13 | O 25 | 0.0047 −0.0127 −0.0147 | 4.01 | 21.416 | 20 |
| 14 | O 25 | −0.0047 −0.0127 0.0147 | 4.26 | 21.824 | 27 |
| 15 | O 25 | −0.0134 0.0032 −0.0146 | 2.74 | 13.423 | 22 |
| 16 | O 29 | 0.0047 −0.0127 −0.0147 | 5.60 | 27.585 | 42 |
| 17 | O 29 | −0.0047 −0.0127 0.0147 | 5.62 | 28.052 | 40 |
| 18 | O 29 | −0.0134 0.0032 −0.0146 | 7.31 | 34.879 | 29 |
| 19 | O 33 | 0.0047 −0.0127 −0.0147 | 3.20 | 15.612 | 45 |
| 20 | O 33 | −0.0047 −0.0127 0.0147 | 3.23 | 15.960 | 45 |
| 21 | O 33 | −0.0134 0.0032 −0.0146 | 8.19 | 41.364 | 27 |
| 22 | O 41 | 0.0047 −0.0127 −0.0147 | 7.22 | 35.383 | 24 |
| 23 | O 41 | −0.0047 −0.0127 0.0147 | 6.78 | 35.062 | 25 |
| 24 | O 41 | −0.0134 0.0032 −0.0146 | 6.24 | 30.764 | 26 |
| 25 | Mg 65 | 0.0047 −0.0127 −0.0147 | 3.03 | 15.279 | 29 |
| 26 | Mg 65 | −0.0047 −0.0127 0.0147 | 3.07 | 15.267 | 40 |
| 27 | Mg 65 | −0.0134 0.0032 −0.0146 | 2.52 | 12.530 | 36 |
| 28 | Mg 69 | 0.0047 −0.0127 −0.0147 | 1.81 | 9.138 | 30 |
| 29 | Mg 69 | −0.0047 −0.0127 0.0147 | 1.82 | 8.789 | 31 |
| 30 | Mg 69 | −0.0134 0.0032 −0.0146 | 2.24 | 10.592 | 46 |
| 31 | Ga 77 | 0.0047 −0.0127 −0.0147 | 4.64 | 25.496 | 27 |
| 32 | Ga 77 | −0.0047 −0.0127 0.0147 | 5.24 | 25.157 | 28 |
| 33 | Ga 77 | −0.0134 0.0032 −0.0146 | 3.78 | 18.060 | 36 |
| 34 | B 1 | −0.0047 0.0127 0.0147 | 8.39 | 40.819 | 39 |
| 35 | B 1 | 0.0047 0.0127 −0.0147 | 7.86 | 40.955 | 46 |
| 36 | B 1 | 0.0134 −0.0032 0.0146 | 9.51 | 47.432 | 31 |
| 37 | B 5 | −0.0047 0.0127 0.0147 | 8.12 | 40.011 | 32 |
| 38 | B 5 | 0.0047 0.0127 −0.0147 | 7.79 | 39.441 | 42 |
| 39 | B 5 | 0.0134 −0.0032 0.0146 | 8.96 | 43.544 | 27 |
| 40 | O 17 | −0.0047 0.0127 0.0147 | 2.45 | 13.124 | 26 |
| 41 | O 17 | 0.0047 0.0127 −0.0147 | 2.86 | 13.299 | 26 |
| 42 | O 17 | 0.0134 −0.0032 0.0146 | 6.08 | 31.543 | 40 |
| 43 | O 21 | −0.0047 0.0127 0.0147 | 3.31 | 17.982 | 26 |
| 44 | O 21 | 0.0047 0.0127 −0.0147 | 3.42 | 17.276 | 18 |
| 45 | O 21 | 0.0134 −0.0032 0.0146 | 3.01 | 12.995 | 21 |
| 46 | O 25 | −0.0047 0.0127 0.0147 | 4.46 | 21.855 | 25 |
| 47 | O 25 | 0.0047 0.0127 −0.0147 | 4.41 | 21.389 | 41 |
| 48 | O 25 | 0.0134 −0.0032 0.0146 | 2.80 | 13.832 | 25 |
| 49 | O 29 | −0.0047 0.0127 0.0147 | 5.46 | 28.090 | 41 |
| 50 | O 29 | 0.0047 0.0127 −0.0147 | 5.53 | 27.582 | 43 |
| 51 | O 29 | 0.0134 −0.0032 0.0146 | 7.21 | 37.615 | 26 |
| 52 | O 33 | −0.0047 0.0127 0.0147 | 3.12 | 16.001 | 26 |
| 53 | O 33 | 0.0047 0.0127 −0.0147 | 3.08 | 15.609 | 40 |
| 54 | O 33 | 0.0134 −0.0032 0.0146 | 7.53 | 39.380 | 21 |
| 55 | O 41 | −0.0047 0.0127 0.0147 | 6.95 | 35.073 | 38 |
| 56 | O 41 | 0.0047 0.0127 −0.0147 | 7.08 | 35.364 | 33 |
| 57 | O 41 | 0.0134 −0.0032 0.0146 | 5.71 | 29.139 | 32 |
| 58 | Mg 69 | −0.0047 0.0127 0.0147 | 1.79 | 8.772 | 34 |
| 59 | Mg 69 | 0.0047 0.0127 −0.0147 | 2.42 | 9.114 | 18 |
| 60 | Mg 69 | 0.0134 −0.0032 0.0146 | 2.11 | 10.940 | 28 |
| 61 | Ga 77 | −0.0047 0.0127 0.0147 | 5.34 | 24.506 | 32 |
| 62 | Ga 77 | 0.0047 0.0127 −0.0147 | 4.66 | 25.125 | 28 |
| 63 | Ga 77 | 0.0134 −0.0032 0.0146 | 3.41 | 17.959 | 29 |
| 64 | Mg 65 | −0.0047 0.0127 0.0147 | 3.13 | 15.279 | 27 |
| 65 | Mg 65 | 0.0047 0.0127 −0.0147 | 3.07 | 15.267 | 40 |
| 66 | Mg 65 | 0.0134 −0.0032 0.0146 | 2.52 | 12.530 | 37 |

## The run that the report quotes

```
DAV:  40    -0.752246665678E+03    0.22160E-03   -0.23828E-04   880   0.180E-01    0.110E-01
DAV:  41    -0.752246632396E+03    0.33282E-04   -0.81600E-05   840   0.715E-02    0.902E-02
DAV:  42    -0.752246643810E+03   -0.11414E-04   -0.53476E-05   464   0.217E-02    0.908E-02
DAV:  43    -0.752246638963E+03    0.48470E-05   -0.98411E-07   392   0.523E-03    0.903E-02
DAV:  44    -0.752246614750E+03    0.24213E-04   -0.13565E-06   392   0.173E-02    0.871E-02
DAV:  45    -0.752246621470E+03   -0.67199E-05   -0.91021E-07   368   0.127E-02    0.876E-02
DAV:  46    -0.752246620728E+03    0.74110E-06   -0.16138E-05   472   0.518E-02
   1 F= -.75224662E+03 E0= -.75224662E+03  d E =-.806240E-20
```

```
  FREE ENERGIE OF THE ION-ELECTRON SYSTEM (eV)
  ---------------------------------------------------
  free  energy   TOTEN  =      -752.24662073 eV

  energy  without entropy=     -752.24662073  energy(sigma->0) =     -752.24662073
 POSITION                                       TOTAL-FORCE (eV/Angst)
 -----------------------------------------------------------------------------------
     -2.57736     -4.73103      0.08938        -0.164717     -0.223338      0.861361
     -2.58202     -1.58126      0.10407         0.003742      0.010222      0.011126
     -0.26915     -4.74378     -7.18511         0.007921      0.000962     -0.008781
     -2.58202     -7.90630      0.10407         0.002296      0.010343      0.010378
     -3.19679     -3.16252     -9.71920        -0.006304     -0.001434     -0.013156
     -5.50966     -6.32504     -2.43002        -0.019703     -0.003552     -0.007751
     -5.50966     -3.16252     -2.43002        -0.024176      0.001151     -0.013450
     -3.19679     -6.32504     -9.71920        -0.008535     -0.000739     -0.014846
     -3.47924     -4.74378      2.44342         0.026305      0.008245     -0.105898
     -1.16637     -7.90630     -4.84576         0.009779     -0.005706      0.013002
     -1.16637     -4.74378     -4.84576         0.016530      0.001626      0.004889
     -3.47924     -7.90630      2.44342         0.010832      0.008591      0.001651
     -4.09401     -3.16252     -7.37985        -0.004715      0.000469      0.005322
     -6.40689     -6.32504     -0.09067        -0.002823      0.001316      0.017562
     -4.09401     -9.48756     -7.37985        -0.008236     -0.001421      0.017239
     -4.09401     -6.32504     -7.37985        -0.006707      0.000051      0.004791
     -1.23004     -4.74378      0.53068         0.035548      0.063996     -0.076580
     -1.23004     -1.58126      0.53068         0.003081     -0.005748      0.010422
     -1.23004    -11.06883      0.53068         0.005203     -0.004121      0.015785
     -1.23004     -7.90630      0.53068         0.008785     -0.005581      0.011532
     -3.89529     -4.74378    -12.59444        -0.026538      0.010561      0.002103
     -6.20816     -7.90630     -5.30526        -0.023108      0.010767      0.003183
     -6.20816     -4.74378     -5.30526        -0.024092      0.016818     -0.000847
     -6.20816     -1.58126     -5.30526        -0.023855      0.012065      0.002216
     -4.44750     -9.48756     -3.27247        -0.005525     -0.007455      0.000145
     -4.44750     -6.32504     -3.27247         0.006473     -0.003514      0.002189
     -4.44750     -3.16252     -3.27247         0.007029     -0.015236      0.002423
     -2.13463     -6.32504    -10.56165        -0.005040     -0.012723      0.000991
     -0.49845     -4.74378     -8.49901         0.010392      0.002774      0.010897
     -2.81132     -7.90630     -1.20983         0.011234      0.013225     -0.002242
     -2.81132     -4.74378     -1.20983        -0.048898      0.076693     -0.464732
     -2.81132     -1.58126     -1.20983         0.010586     -0.011110      0.003744
     -2.21015     -4.74378      3.02652         0.035715      0.004398      0.030578
      0.10272     -7.90630     -4.26266         0.003101      0.007826     -0.000192
      0.10272     -4.74378     -4.26266        -0.001702      0.004360      0.003438
     -2.21015     -7.90630      3.02652         0.004135      0.000322      0.006907
     -4.46589     -3.16252    -10.30230        -0.006311     -0.004117     -0.000212
     -6.77876     -6.32504     -3.01312         0.000656     -0.005550      0.001377
     -6.77876     -3.16252     -3.01312         0.011070     -0.004438      0.004286
     -4.46589     -6.32504    -10.30230        -0.002426     -0.003155     -0.000450
     -3.10349     -3.16252     -8.35115         0.005430      0.003137      0.005709
     -5.41636     -6.32504     -1.06197         0.010942      0.004949     -0.003508
     -5.41636     -3.16252     -1.06197         0.013901      0.001800     -0.000498
     -3.10349     -6.32504     -8.35115         0.006234      0.002715      0.006843
     -3.57255     -4.74378      1.07537         0.169658      0.059737     -0.212113
     -1.25968     -7.90630     -6.21381        -0.002842      0.001749     -0.012451
     -1.25968     -4.74378     -6.21381        -0.008608     -0.003917      0.000476
     -3.57255     -7.90630      1.07537        -0.004590     -0.012192     -0.004783
     -0.46788     -9.48756     -1.97052         0.023581     -0.006135      0.002170
     -0.46788     -6.32504     -1.97052         0.011710     -0.000330      0.000244
     -0.46788     -3.16252     -1.97052         0.011242     -0.020014      0.001948
     -2.78075     -6.32504      5.31866         0.023262     -0.019183      0.002903
     -5.44600     -3.16252     -7.80646        -0.004701      0.002950     -0.018365
     -5.44600      0.00000     -7.80646        -0.009607      0.001138     -0.019177
     -5.44600     -9.48756     -7.80646        -0.005176      0.003065     -0.015246
     -5.44600     -6.32504     -7.80646        -0.005465      0.005288     -0.014341
     -3.86471     -9.48756     -6.06595        -0.016774      0.001402     -0.010492
     -3.86471     -6.32504     -6.06595        -0.011088     -0.002843     -0.004227
     -3.86471     -3.16252     -6.06595        -0.011973     -0.005831     -0.004814
     -6.17759     -6.32504      1.22323        -0.017929     -0.008405     -0.011154
     -4.54141     -4.74378      3.28587        -0.017471      0.005408      0.033614
     -2.22854     -7.90630     -4.00331         0.000783      0.015897      0.003490
     -2.22854     -4.74378     -4.00331        -0.002894      0.009299      0.014613
     -2.22854     -1.58126     -4.00331        -0.001063      0.004210      0.007946
      0.00000     -3.16252      0.00000         0.016019      0.002020      0.009243
      0.00000      0.00000      0.00000         0.001916      0.002090     -0.001097
     -0.00000     -9.48756      0.00000        -0.000956      0.000232     -0.000843
      0.00000     -6.32504      0.00000        -0.001801     -0.001786      0.006228
     -4.12177    -11.06882     -4.80858         0.020398      0.000044     -0.001988
     -4.12177     -7.90630     -4.80858         0.007524     -0.005136     -0.002076
     -4.12177     -4.74378     -4.80858         0.003481      0.000721     -0.005062
     -4.12177     -1.58126     -4.80858         0.008243      0.004983     -0.002382
     -2.55427     -9.48756     -2.46720        -0.003595     -0.006638     -0.007056
     -2.55427     -6.32504     -2.46720        -0.002927     -0.029965     -0.022367
     -2.55427     -3.16252     -2.46720        -0.004082      0.030648     -0.039552
     -2.55427      0.00000     -2.46720        -0.003157      0.009212     -0.010666
     -4.80219     -3.16252    -12.20578         0.033826     -0.006766     -0.014963
     -7.11506     -6.32504     -4.91660         0.024865     -0.005365     -0.017334
     -7.11506     -3.16252     -4.91660         0.005674     -0.005180     -0.007772
     -4.80219     -6.32504    -12.20578         0.029829     -0.007850     -0.010168
     -1.87385     -4.74378      4.93000        -0.035703      0.007671     -0.002534
      0.43902     -7.90630     -2.35918        -0.029888     -0.002595      0.011988
      0.43902     -4.74378     -2.35918        -0.015509      0.005234      0.010035
     -1.87385     -7.90630      4.93000        -0.027721      0.016689      0.009179
 -----------------------------------------------------------------------------------
    total drift:                                0.002251      0.000617     -0.000202
```

## Frequencies at the wave vectors that the supercell holds, in THz

(0.500, 0.000, 0.000): 3.78 4.49 4.89 5.47 5.49 5.70 5.83 6.29 6.34 6.48 6.95 7.01 7.04 7.64 7.74 7.92 8.64 8.79 8.96 8.98 9.41 10.10 10.80 10.96 11.56 11.59 11.73 12.23 12.33 12.42 12.87 13.16 13.60 14.82 15.18 15.39 15.78 15.79 16.12 16.14 16.96 19.30 19.51 20.25 20.63 21.90 22.11 22.15 22.15 23.18 23.19 25.83 26.33 28.56 29.79 34.24 34.78 35.51 37.09 39.29 39.29 41.90 41.98

(0.250, 0.500, 0.500): 3.79 4.01 4.10 4.32 4.64 4.74 4.84 5.48 5.96 6.25 6.54 7.09 7.16 7.41 7.55 7.97 8.31 8.50 8.74 8.91 9.15 9.36 9.62 10.17 10.45 10.63 11.26 11.60 11.78 12.03 12.49 13.25 13.54 14.85 15.06 15.45 15.61 15.77 16.07 16.85 17.01 19.05 19.37 20.41 20.80 21.27 21.36 22.06 22.13 22.45 22.65 26.01 26.21 29.15 29.67 34.84 35.36 35.84 37.85 40.23 41.76 42.19 42.68

Further known sources of error: the electrons' incomplete convergence.
